# Phonons of Lu in DFT: Lu9Nb2Tl

Calculated with VASP (r²SCAN+rVV10) and phonopy.

## The displacements

| Run | Atom | Displacement (Å) | Energy above the undisplaced cell (meV) | Restoring force over displacement (eV/Å²) | Electronic steps |
| --- | --- | --- | --- | --- | --- |
| 1 | Lu 1 | −0.0130 −0.0113 −0.0101 | 1.16 | 4.919 | 26 |
| 2 | Lu 1 | 0.0130 0.0113 0.0101 | 0.77 | 4.643 | 22 |

## The run that the report quotes

```
DAV:  20    -0.119357559450E+04    0.14417E-04   -0.13167E-05 22440   0.759E-02    0.513E-02
DAV:  21    -0.119357559756E+04   -0.30620E-05   -0.82692E-06 15464   0.815E-03    0.514E-02
DAV:  22    -0.119357557276E+04    0.24803E-04   -0.62985E-07  9024   0.311E-02    0.501E-02
DAV:  23    -0.119357555580E+04    0.16952E-04   -0.96505E-07  8952   0.644E-02    0.465E-02
DAV:  24    -0.119357552180E+04    0.34000E-04   -0.90737E-06 15200   0.169E-01    0.357E-02
DAV:  25    -0.119357551615E+04    0.56502E-05   -0.68807E-06 16448   0.186E-02    0.334E-02
DAV:  26    -0.119357551667E+04   -0.51828E-06   -0.27905E-06 12864   0.573E-03
   1 F= -.11935755E+04 E0= -.11934480E+04  d E =-.254959E+00
```

```
  FREE ENERGIE OF THE ION-ELECTRON SYSTEM (eV)
  ---------------------------------------------------
  free  energy   TOTEN  =     -1193.57551667 eV

  energy  without entropy=    -1193.32055746  energy(sigma->0) =    -1193.44803707
 POSITION                                       TOTAL-FORCE (eV/Angst)
 -----------------------------------------------------------------------------------
     -0.01304    -10.09779      1.34637         0.067761      0.062132      0.046258
    -10.48220    -10.08650      1.35649        -0.007862      0.006935     -0.000047
     -6.98813    -10.08650      1.35649         0.007252      0.007808     -0.005578
     -3.49407    -10.08650      1.35649        -0.004867      0.003670      0.000380
     -1.74703     -7.06055      1.35649         0.001188      0.005889     -0.000626
      1.74703     -7.06055      1.35649         0.001085     -0.006780     -0.001480
     -1.74703    -13.11245      6.78247         0.001231      0.006824     -0.003258
     -5.24110     -7.06055      1.35649         0.007516      0.007473     -0.003501
     -3.49407     -4.03460      1.35649         0.004391      0.007188     -0.002746
     -0.00000     -4.03460      1.35649         0.006605      0.006729     -0.003717
     -3.49407    -10.08650      6.78247         0.004602      0.006974     -0.002965
      0.00000    -10.08650      6.78247         0.007750      0.011085      0.006888
     -5.24110    -13.11245      1.35649         0.005991      0.005981     -0.002796
     -1.74703    -13.11245      1.35649        -0.007486     -0.003008     -0.000440
     -5.24110     -7.06055     -4.06948         0.009314      0.001991     -0.000614
     -8.73517    -13.11245      1.35649         0.002473      0.007294     -0.003424
     -5.24110     -5.04325     -1.35649        -0.011765     -0.005926     -0.011419
     -1.74703     -5.04325     -1.35649        -0.009614     -0.007832      0.000933
     -5.24110    -11.09515      4.06948        -0.002717     -0.008277      0.003886
     -1.74703    -11.09515      4.06948        -0.010864     -0.009689     -0.000540
     -0.00000     -8.06920      4.06948        -0.006834     -0.019293     -0.011742
      3.49407     -8.06920      4.06948        -0.003535     -0.005287      0.002794
     -6.98813     -8.06920      4.06948        -0.004053     -0.005816      0.006216
     -3.49407     -8.06920      4.06948        -0.004066     -0.006334      0.001075
     -1.74703     -5.04325      4.06948        -0.007042     -0.008641      0.002173
      1.74703     -5.04325      4.06948        -0.005289     -0.008801     -0.000250
      5.24110     -5.04325      4.06948        -0.020088     -0.014857     -0.017634
     -5.24110     -5.04325      4.06948        -0.002678     -0.009945     -0.006418
     -3.49407    -14.12110      4.06948        -0.004317     -0.004842      0.001478
     -6.98813     -8.06920     -1.35649        -0.004420     -0.007326      0.004233
     -3.49407     -8.06920     -1.35649        -0.003625     -0.005728      0.003140
     -6.98813    -14.12110      4.06948        -0.006037     -0.009592     -0.000260
 -----------------------------------------------------------------------------------
    total drift:                               -0.000191     -0.000897      0.002588
```

## Frequencies at the wave vectors that the supercell holds, in THz

(0.250, 0.375, 0.500): 1.44 1.44 2.93 2.93 3.15 3.15

(0.250, −0.125, 0.500): 1.74 1.74 2.12 2.12 2.80 2.80

(−0.250, 0.375, 0.000): 1.75 1.79 2.48 2.96 3.15 3.67

(0.000, 0.500, 0.000): 1.82 2.18 3.16 3.22 3.46 3.47

(0.500, 0.500, 0.500): 1.82 1.82 2.44 2.44 3.24 3.24

(0.000, −0.250, 0.500): 1.95 1.95 2.04 2.04 2.87 2.87

(0.500, 0.250, 0.000): 2.25 2.33 2.61 3.25 3.27 3.41
